# Phonons of BeO in DFT: TiBe2Se3O10

Calculated with VASP (r²SCAN+rVV10) and phonopy.

## The displacements

| Run | Atom | Displacement (Å) | Energy above the undisplaced cell (meV) | Restoring force over displacement (eV/Å²) | Electronic steps |
| --- | --- | --- | --- | --- | --- |
| 1 | Be 1 | −0.0052 −0.0091 0.0170 | 4.09 | 16.218 | 10 |
| 2 | O 49 | −0.0052 −0.0091 0.0170 | 4.89 | 20.310 | 10 |
| 3 | Be 1 | 0.0052 0.0091 −0.0170 | 4.01 | 15.906 | 9 |
| 4 | O 49 | 0.0052 0.0091 −0.0170 | 4.97 | 20.600 | 10 |

## The run that the report quotes

```
DAV:   4    -0.774254590003E+03   -0.17693E-01   -0.22635E-01   872   0.184E+00    0.977E-01
DAV:   5    -0.774230623398E+03    0.23967E-01   -0.10689E-01   872   0.115E+00    0.473E-02
DAV:   6    -0.774230752100E+03   -0.12870E-03   -0.16850E-03   712   0.149E-01    0.228E-02
DAV:   7    -0.774230761379E+03   -0.92783E-05   -0.42548E-05   792   0.295E-02    0.165E-02
DAV:   8    -0.774230752317E+03    0.90617E-05   -0.60305E-06   512   0.118E-02    0.805E-03
DAV:   9    -0.774230749056E+03    0.32607E-05   -0.50408E-06   464   0.536E-03    0.301E-03
DAV:  10    -0.774230748279E+03    0.77712E-06   -0.80078E-07   424   0.471E-03
   1 F= -.77423075E+03 E0= -.77423075E+03  d E =-.206158E-18
```

```
  FREE ENERGIE OF THE ION-ELECTRON SYSTEM (eV)
  ---------------------------------------------------
  free  energy   TOTEN  =      -774.23074828 eV

  energy  without entropy=     -774.23074828  energy(sigma->0) =     -774.23074828
 POSITION                                       TOTAL-FORCE (eV/Angst)
 -----------------------------------------------------------------------------------
     -0.00000     -7.76740      2.18415         0.014913      0.025547     -0.086383
      2.69070     -7.76740      2.18415        -0.011257     -0.001564     -0.001602
      5.38141      1.55348      2.18415        -0.000238     -0.001862     -0.002647
     -0.00000     -3.10696      2.18415         0.000280     -0.002940     -0.002545
      2.69070     -3.10696      2.18415        -0.001272     -0.001010     -0.002081
      5.38141     -3.10696      2.18415         0.007484     -0.000291     -0.008105
      6.72676     -0.77674      2.18415         0.012231     -0.008363     -0.002839
      1.34535     -5.43718      2.18415        -0.010998     -0.010710      0.001546
      4.03606     -5.43718      2.18415        -0.002882     -0.001509     -0.002715
      6.72676     -5.43718      2.18415         0.000892      0.006347     -0.012187
      1.34535     -0.77674      2.18415         0.000165      0.010704     -0.009468
      4.03606     -0.77674      2.18415         0.000896      0.000941     -0.002919
     -0.00000     -7.76740      6.55400         0.003809      0.006526      0.018065
      2.69070     -7.76740      6.55400         0.009168      0.006343      0.001367
      5.38141     -7.76740      6.55400         0.000310     -0.001354      0.003127
     -0.00000     -3.10696      6.55400         0.000059     -0.002425      0.001859
      2.69070     -3.10696      6.55400        -0.001247     -0.000819      0.000691
      5.38141     -3.10696      6.55400        -0.011279      0.007498      0.003778
     -1.34535     -5.43718      6.55400        -0.004576      0.004343      0.001593
      1.34535     -5.43718      6.55400         0.006023      0.003361     -0.000454
      4.03606     -5.43718      6.55400        -0.001982     -0.001237      0.002283
     -1.34535    -10.09761      6.55400        -0.000406     -0.013276      0.006488
      1.34535    -10.09761      6.55400         0.001259     -0.009216      0.003472
      4.03606     -0.77674      6.55400         0.000653      0.000876      0.001156
      1.34535     -8.54414      4.36907         0.003556      0.031013     -0.052300
      4.03606      0.77674      4.36907        -0.002360      0.002775     -0.004417
      6.72677      0.77674      4.36907        -0.000662     -0.004532     -0.003979
      1.34535     -3.88370      4.36907         0.000911     -0.008180     -0.005435
      4.03606     -3.88370      4.36907        -0.004746     -0.001960     -0.002300
      6.72677     -3.88370      4.36907         0.037033      0.038081     -0.058478
      0.00000     -6.21392      4.36907         0.014021      0.030294     -0.044513
      2.69071     -6.21392      4.36907        -0.006745      0.000116     -0.007247
      5.38141     -6.21392      4.36907        -0.007444     -0.004413     -0.000776
      0.00000     -1.55348      4.36907         0.003213     -0.009582     -0.002377
      2.69071     -1.55348      4.36907         0.003208     -0.001805     -0.002115
      5.38141     -1.55348      4.36907         0.001706      0.007029     -0.004924
      1.34535     -8.54414      8.73892         0.001919     -0.000236      0.003229
      4.03606     -8.54414      8.73892         0.002538      0.000907      0.006405
     -1.34535     -3.88370      8.73892        -0.000725      0.001230      0.010442
      1.34535     -3.88370      8.73892        -0.001511      0.000773      0.001198
      4.03606     -3.88370      8.73892        -0.000784     -0.002705      0.001952
     -1.34535     -8.54414      8.73892        -0.001549     -0.002412      0.005655
      0.00000     -6.21392      8.73892        -0.000837      0.003041      0.002372
      2.69071     -6.21392      8.73892         0.002326      0.000641      0.001563
      5.38141     -6.21392      8.73892        -0.001224     -0.000361      0.015235
      0.00000    -10.87436      8.73892        -0.002075     -0.002281      0.003609
      2.69071     -1.55348      8.73892         0.001161     -0.000128      0.000406
      5.38141     -1.55348      8.73892        -0.000055      0.002617      0.000771
      0.00524     -7.75831      3.81828        -0.103087     -0.183259      0.355476
      2.69070     -7.76740      3.83532         0.017645     -0.006431      0.011811
      5.38141      1.55348      3.83532         0.002685      0.004226      0.002747
     -0.00000     -3.10696      3.83532        -0.000825      0.005397      0.003044
      2.69070     -3.10696      3.83532         0.002649      0.004317      0.002750
      5.38141     -3.10696      3.83532         0.012530     -0.004977      0.010756
      6.72676     -0.77674      3.83532        -0.010632      0.010960      0.011181
      1.34535     -5.43718      3.83532         0.014192      0.028390      0.011929
      4.03606     -5.43718      3.83532         0.005396      0.001819      0.003065
      6.72676     -5.43718      3.83532         0.015287      0.024172      0.009906
      1.34535     -0.77674      3.83532        -0.011775      0.010217      0.010204
      4.03606     -0.77674      3.83532        -0.001044     -0.002199      0.003203
     -0.00000     -7.76740      8.20516        -0.000102     -0.001120     -0.006063
      2.69070     -7.76740      8.20516        -0.004113     -0.001555     -0.004569
      5.38141     -7.76740      8.20516        -0.000602     -0.000863     -0.006079
     -0.00000     -3.10696      8.20516         0.002488      0.001355     -0.003846
      2.69070     -3.10696      8.20516         0.000629      0.000764     -0.000903
      5.38141     -3.10696      8.20516         0.003078     -0.001107     -0.004953
     -1.34535     -5.43718      8.20516         0.001404     -0.004248     -0.004845
      1.34535     -5.43718      8.20516        -0.001523     -0.001440     -0.002214
      4.03606     -5.43718      8.20516        -0.002157      0.002040     -0.005111
     -1.34535    -10.09761      8.20516         0.003034      0.005238     -0.009176
      1.34535    -10.09761      8.20516         0.000427      0.002720     -0.003925
      4.03606     -0.77674      8.20516        -0.000345     -0.002189     -0.002238
      1.34535     -8.54414      1.65039         0.019532     -0.018679     -0.029679
      4.03606      0.77674      1.65039         0.002801     -0.000470      0.000715
      6.72677      0.77674      1.65039        -0.001795      0.004315      0.000624
      1.34535     -3.88370      1.65039         0.001879      0.004937     -0.001018
      4.03606     -3.88370      1.65039        -0.001022      0.000669      0.001409
      6.72677     -3.88370      1.65039        -0.017552     -0.013188     -0.013530
      0.00000     -6.21392      1.65039        -0.003010      0.031347     -0.046369
      2.69071     -6.21392      1.65039         0.005653      0.002469     -0.001130
      5.38141     -6.21392      1.65039         0.000517     -0.000240      0.002915
      0.00000     -1.55348      1.65039        -0.001243     -0.002157      0.003226
      2.69071     -1.55348      1.65039         0.000261     -0.002493      0.001847
      5.38141     -1.55348      1.65039        -0.004958     -0.000282      0.001306
      1.34535     -8.54414      6.02024        -0.028807      0.009711     -0.029016
      4.03606     -8.54414      6.02024        -0.002695     -0.000951      0.001715
     -1.34535     -3.88370      6.02024         0.000879     -0.000360      0.001415
      1.34535     -3.88370      6.02024        -0.000793      0.000522      0.002884
      4.03606     -3.88370      6.02024         0.004312      0.000677      0.000530
     -1.34535     -8.54414      6.02024         0.030530      0.014642     -0.042656
      0.00000     -6.21392      6.02024        -0.002946     -0.025282     -0.015696
      2.69071     -6.21392      6.02024        -0.001553     -0.001980      0.003192
      5.38141     -6.21392      6.02024         0.002901      0.004354     -0.001043
      0.00000    -10.87436      6.02024        -0.000930      0.006223     -0.001191
      2.69071     -1.55348      6.02024        -0.002002      0.002378      0.000702
      5.38141     -1.55348      6.02024         0.001922     -0.004223      0.001243
 -----------------------------------------------------------------------------------
    total drift:                               -0.000302     -0.001176     -0.000144
```

## Frequencies at the wave vectors that the supercell holds, in THz

(0.000, 0.000, 0.500): 7.15 7.15 7.15 7.15 13.70 13.70 20.91 20.91 20.91 20.91 30.64 30.64

(−0.167, −0.167, 0.167): 8.62 9.52 13.44 14.27 16.35 19.25 20.10 20.46 21.19 21.47 25.62 30.71

(0.333, −0.167, −0.333): 9.56 10.55 13.08 14.36 15.38 18.00 20.40 20.66 21.03 21.18 27.64 30.36

(0.500, 0.000, 0.000): 9.83 12.76 15.03 18.14 18.49 19.39 19.91 20.60 20.83 20.89 26.34 27.25

(−0.333, −0.333, 0.333): 12.34 12.34 17.02 19.19 19.35 19.35 20.07 20.07 21.93 22.06 25.36 25.36

(0.500, 0.500, 0.500): 12.43 12.43 12.71 12.71 19.76 19.76 20.33 20.33 21.72 21.72 27.98 27.98

(−0.333, −0.333, −0.167): 14.10 14.10 16.15 18.61 18.61 20.05 20.05 20.06 21.73 22.01 24.74 24.74

Further known sources of error: the phonons' missing dipole–dipole term.
